# Thermal conductivity of the lattice: KAsPo3, polymorph S41

The DFT runs are in VASP (r²SCAN+rVV10).

The nominal charges in KAsPo3 are K +1, As +5 and Po -2.

Thermal conductivity of the lattice of polymorph S41, from three-phonon and isotope scattering in PET-MAD (phono3py, relaxation times, with the terms between branches)
| T (K) | Mean over directions (W/(m K)) | Share from coherence between branches |
| --- | --- | --- |
| 100 | 0.453 | 33% |
| 200 | 0.318 | 51% |
| 300 | 0.266 | 61% |
| 600 | 0.204 | 74% |
| 900 | 0.177 | 80% |

At 300 K, in W/(m K)
| Mean | Error bar | Along a | Along b | Along c | Mean with 30 nm grains |
| --- | --- | --- | --- | --- | --- |
| 0.27 | ±0.04 | 0.132 | 0.395 | 0.271 | 0.257 |

Sources of the error bar of S41, added in quadrature
| Source | Arithmetic | Change (W/(m K)) |
| --- | --- | --- |
| Mesh, carried on to an endless one | (0.266 − 0.258)/(∛(350/140) − 1) | 0.022 |
| Range of the constants | 0.291 − 0.258 | 0.033 |
| The potential against DFT, in the particle part | 0.105 × (0.83²/0.94^3.5 − 1) | −0.015 |
| The potential against DFT, in the coherence | 0.162 × (1/√0.94 − 1) | 0.005 |

Diffusivity κ/C and effusivity √(κC) of S41, from the mean conductivity and the harmonic heat capacity
| T (K) | κ (W/(m K)) | C (MJ/(m³ K)) | Diffusivity (mm²/s) | Effusivity (W √s/(m² K)) |
| --- | --- | --- | --- | --- |
| 100 | 0.453 | 0.940 | 0.481 | 650 |
| 300 | 0.266 | 1.05 | 0.254 | 530 |
| 600 | 0.204 | 1.06 | 0.193 | 470 |

The modes of S41 at 300 K, with medians weighted by the heat carried as particles
| Median frequency (THz) | Speed (km/s) | Lifetime (ps) | Mean free path (nm) |
| --- | --- | --- | --- |
| 0.9 | 1.05 | 1.2 | 1.3 |

Anharmonicity of S41
| T (K) | Width ÷ frequency, capped at 100%, mean by heat capacity | Heat capacity in overdamped modes | Anharmonic share of the rms force |
| --- | --- | --- | --- |
| 100 | 5.2% | 0.0% | 35% |
| 300 | 14.9% | 0.2% | 61% |
| 600 | 29.2% | 1.9% | 98% |

The potential's forces over r²SCAN+rVV10's, in a shaken cell of S41
| Part | Ratio | Rms miss |
| --- | --- | --- |
| Harmonic | 0.94 | 16% |
| Anharmonic | 0.83 | 42% |

Limits and warnings
The bar is the mean's alone, and covers the mesh and the range of the third-order constants, and the potential's difference from DFT. It doesn't cover the harmonic supercell's size, four-phonon scattering, the shift of frequencies with temperature or defects, which may matter more.
In S41 the modes' widths at 300 K average 15% of their frequencies, counting none as over 100%, and modes wider than their frequency hold 0.2% of the heat capacity. The theory takes the widths to be small, so the value is far rougher than its bar.
This is the lattice's part alone. If it is a metal, as in the DFT that relaxed it, the electrons carry heat too and scatter the phonons, and both are left out.
As relaxed in the potential, S41 has only the symmetry P1 within the tolerance used, so tensors' entries that DFT's Cm forbids, and small differences between its equal sites, shouldn't be trusted. This potential isn't exactly invariant under rotation, so that need not be a real distortion.
With the force constants interpolated between the supercell's own wave vectors, S41 has imaginary modes down to 0.28i THz, which are left out of any sum that meets them. At q = (0, 0, −1/2) in the conventional cell's reciprocal axes, interpolation gives 0.28i THz, and a supercell that holds that wave vector gives 0.27i THz. So the potential has a weak instability there, and values that hang on the lowest modes are unsure.
In S41 61% of the rms force at 300 K isn't harmonic, so its values at that temperature and above are rough.
For Po in S41 41% of the rms force isn't harmonic at 100 K, so that element's motion is rough from there.
No separate long-range electric term is added to the phonons, so the splitting of longitudinal from transverse optical modes is missing at Γ and rough near it.
The values are for a perfect crystal, and assume that the phase survives at each temperature.

Potential
The potential here is PET-MAD (pet-mad-s v1.6.0), an open one that learned r²SCAN and covers these elements. It has no spin–orbit coupling, and no bar covers that. Po is given a mass of 208.98, and the heat and damage of radioactive decay are left out.

Wall time and hardware
The test of anharmonicity, the third-order constants and phono3py's three runs, in PET-MAD, for S41 (20 atoms in the cell): 744 s on 60 CPU cores, of which the potential used 32.
Three self-consistent points with forces in r²SCAN+rVV10 (VASP, without symmetry), for S41 (20 atoms in the cell): 64 min on 16 CPU cores.




Further known sources of error: the Lorentzian lines, which overstate the terms between branches.